# A search for the first reaction for S2: HfMo3F22

Its self-consistent runs, the preliminary ones and those for corrections included. Energies and band edges depend on the cutoff and k-points, and different programs and functionals share no zero
| Program | Functional | Cutoff (eV) | Cell | Å³/atom | k-points | Energy (eV) | Pressure (GPa) | Largest force (eV/Å) |
| --- | --- | --- | --- | --- | --- | --- | --- | --- |
| VASP | r2scan+rvv10 (spin) | 500 | Hf4F16 | 11.810 | 11 | −317.80547 |  | 0.0531 |
| VASP | r2scan+rvv10 | 600 | Hf4F16 | 11.557 | 6 | −317.78259 | 0.008 | 0.0222 |
| VASP | r2scan+rvv10 | 600 | Hf4F16 | 11.557 | 32 | −317.78367 | 0.045 | 0.0213 |
| VASP | r2scan+rvv10 (spin) | 500 | Mo4F24 | 13.980 | 8 | −249.80265 |  | 0.0553 |
| VASP | r2scan+rvv10 | 600 | Mo4F24 | 13.336 | 6 | −249.78988 | −0.036 | 0.0077 |
| VASP | r2scan+rvv10 | 600 | Mo4F24 | 13.336 | 16 | −249.79214 | 0.004 | 0.0087 |
| VASP | r2scan+rvv10 (spin) | 500 | Hf6F24 | 12.062 | 8 | −476.41559 |  | 0.1046 |
| VASP | r2scan+rvv10 | 600 | Hf6F24 | 11.857 | 6 | −476.40001 | 0.163 | 0.0254 |
| VASP | r2scan+rvv10 | 600 | Hf6F24 | 11.857 | 21 | −476.40094 | 0.191 | 0.0243 |
| VASP | r2scan+rvv10 (spin) | 500 | Si10O16 | 19.037 | 7 | −242.55733 |  | 0.3786 |
| VASP | r2scan+rvv10 | 600 | Si10O16 | 17.382 | 6 | −242.94653 | 0.156 | 0.3746 |
| VASP | r2scan+rvv10 | 600 | Si10O16 | 17.150 | 7 | −242.96283 | 0.019 | 0.0159 |
| VASP | r2scan+rvv10 | 600 | Si10O16 | 17.150 | 26 | −242.96299 | 0.024 | 0.0159 |
| VASP | r2scan+rvv10 (spin) | 500 | Si12O26 | 24.976 | 4 | −353.94019 |  | 2.5350 |
| VASP | r2scan+rvv10 (spin) | 600 | Si12O26 | 21.081 | 4 | −354.52079 | −0.007 | 0.0324 |
| VASP | r2scan+rvv10 (spin) | 600 | Si12O26 | 21.034 | 4 | −354.51923 | 0.016 | 0.0119 |
| VASP | r2scan+rvv10 | 500 | Si12O26 | 21.034 | 4 | −350.92954 |  | 1.7653 |
| VASP | r2scan+rvv10 (spin) | 500 | Si12O26 | 21.034 | 4 | −354.54796 |  | 0.0120 |
| VASP | r2scan+rvv10 (spin) | 500 | Si12O26 | 21.034 | 4 | −354.54275 |  | 0.0268 |
| VASP | r2scan+rvv10 (spin) | 500 | Si12O26 | 21.034 | 4 | −354.54377 |  | 0.0184 |
| VASP | r2scan+rvv10 (spin) | 500 | Si12O26 | 21.034 | 4 | −354.54502 |  | 0.0188 |
| VASP | r2scan+rvv10 (spin) | 600 | Si12O26 | 21.034 | 13 | −354.51937 | 0.005 | 0.0116 |
| VASP | r2scan+rvv10 (spin) | 500 | Si12O26 | 24.976 | 7 | −353.94161 |  | 2.5230 |
| VASP | r2scan+rvv10 (spin) | 500 | Si12O26 | 24.976 | 7 | −353.94156 |  | 2.5224 |
| VASP | r2scan+rvv10 (spin) | 500 | Si12O26 | 24.976 | 7 | −353.94225 |  | 2.5099 |
| VASP | r2scan+rvv10 (spin) | 500 | Si12O26 | 24.976 | 7 | −353.94192 |  | 2.5092 |
| VASP | r2scan+rvv10 (spin) | 600 | Si12O26 | 21.063 | 4 | −354.51616 | −0.045 | 0.0288 |
| VASP | r2scan+rvv10 (spin) | 600 | Si12O26 | 21.026 | 4 | −354.51538 | 0.006 | 0.0143 |
| VASP | r2scan+rvv10 (spin) | 500 | Si3O6 | 12.652 | 13 | −88.07432 |  | 0.0494 |
| VASP | r2scan+rvv10 | 600 | Si3O6 | 12.206 | 7 | −88.09408 | −0.076 | 0.0245 |
| VASP | r2scan+rvv10 | 600 | Si3O6 | 12.206 | 27 | −88.09413 | −0.072 | 0.0242 |
| VASP | r2scan+rvv10 (spin) | 500 | Si3O6 | 12.651 | 13 | −88.07486 |  | 0.0478 |
| VASP | r2scan+rvv10 | 600 | Si3O6 | 12.202 | 7 | −88.09402 | −0.085 | 0.0251 |
| VASP | r2scan+rvv10 | 600 | Si3O6 | 12.202 | 27 | −88.09409 | −0.088 | 0.0247 |
| VASP | r2scan+rvv10 (spin) | 500 | Si6O12 | 12.727 | 9 | −176.09849 |  | 0.1143 |
| VASP | r2scan+rvv10 | 600 | Si6O12 | 12.127 | 9 | −176.16786 | 0.058 | 0.0093 |
| VASP | r2scan+rvv10 | 600 | Si6O12 | 12.127 | 35 | −176.16779 | 0.035 | 0.0099 |
| VASP | r2scan+rvv10 (spin) | 500 | Si1F4 | 17.475 | 8 | −36.79528 |  | 0.0254 |
| VASP | r2scan+rvv10 | 600 | Si1F4 | 14.423 | 7 | −36.85675 | 0.020 | 0.0043 |
| VASP | r2scan+rvv10 | 600 | Si1F4 | 14.460 | 8 | −36.85615 | −0.001 | 0.0003 |
| VASP | r2scan+rvv10 | 600 | Si1F4 | 14.460 | 20 | −36.85609 | −0.088 | 0.0003 |
| VASP | r2scan+rvv10 (spin) | 500 | Mo8O8F32 | 14.613 | 5 | −475.73958 |  | 0.2583 |
| VASP | r2scan+rvv10 | 600 | Mo8O8F32 | 13.992 | 4 | −475.67397 | 0.100 | 0.0321 |
| VASP | r2scan+rvv10 | 600 | Mo8O8F32 | 13.992 | 17 | −475.67705 | 0.097 | 0.0324 |
